# Phonons of BaBr2 in DFT: BaEuZnBr6

Calculated with VASP (r²SCAN+rVV10) and phonopy.

## The displacements

| Run | Atom | Displacement (Å) | Energy above the undisplaced cell (meV) | Restoring force over displacement (eV/Å²) | Electronic steps |
| --- | --- | --- | --- | --- | --- |
| 1 | Br 1 | 0.0128 0.0154 0.0000 | 0.41 | 2.004 | 8 |
| 2 | Br 1 | −0.0128 0.0000 0.0154 | 0.41 | 2.315 | 10 |
| 3 | Br 17 | 0.0128 0.0154 0.0000 | 0.80 | 3.288 | 9 |
| 4 | Br 17 | −0.0128 0.0000 0.0154 | 0.20 | 3.643 | 8 |
| 5 | Ba 33 | 0.0128 0.0154 0.0000 | 0.67 | 3.612 | 8 |
| 6 | Ba 33 | −0.0128 0.0000 0.0154 | 0.75 | 2.896 | 10 |
| 7 | Br 1 | −0.0128 −0.0154 0.0000 | 0.41 | 2.055 | 9 |
| 8 | Br 1 | 0.0128 0.0000 −0.0154 | 0.53 | 2.388 | 8 |
| 9 | Br 17 | −0.0128 −0.0154 0.0000 | 0.52 | 3.295 | 8 |
| 10 | Br 17 | 0.0128 0.0000 −0.0154 | 1.24 | 3.560 | 9 |
| 11 | Ba 33 | −0.0128 −0.0154 0.0000 | 0.78 | 3.580 | 8 |
| 12 | Ba 33 | 0.0128 0.0000 −0.0154 | 0.41 | 2.878 | 8 |

## The run that the report quotes

```
DAV:   2    -0.978411097943E+03   -0.42836E-01   -0.11395E+00   824   0.455E+00    0.179E+00
DAV:   3    -0.978328003121E+03    0.83095E-01   -0.48529E-01   624   0.115E+00    0.451E-01
DAV:   4    -0.978331935295E+03   -0.39322E-02   -0.67980E-02   656   0.667E-01    0.298E-01
DAV:   5    -0.978332073076E+03   -0.13778E-03   -0.28951E-03   636   0.159E-01    0.148E-01
DAV:   6    -0.978331974298E+03    0.98778E-04   -0.16754E-03   664   0.768E-02    0.215E-02
DAV:   7    -0.978332010385E+03   -0.36088E-04   -0.16193E-04   592   0.274E-02    0.111E-02
DAV:   8    -0.978332010808E+03   -0.42295E-06   -0.13818E-05   600   0.113E-02
   1 F= -.97833201E+03 E0= -.97833201E+03  d E =-.184564E-13
```

```
  FREE ENERGIE OF THE ION-ELECTRON SYSTEM (eV)
  ---------------------------------------------------
  free  energy   TOTEN  =      -978.33201081 eV

  energy  without entropy=     -978.33201081  energy(sigma->0) =     -978.33201081
 POSITION                                       TOTAL-FORCE (eV/Angst)
 -----------------------------------------------------------------------------------
     -8.00355      8.63848      1.69001        -0.005975      0.006704      0.003354
      0.23914     13.57476      1.69001        -0.005975     -0.006704      0.003354
      0.23914      8.63848      1.69001        -0.000687     -0.000840      0.002865
      0.23914      3.70221      1.69001        -0.000687      0.000840      0.002865
     -8.48183     16.04290      8.23586         0.000867     -0.000000     -0.004088
     -8.48183     11.10662      8.23586         0.000386      0.000152     -0.002896
     -8.48183      6.17035      8.23586        -0.000673     -0.000000     -0.002445
     -0.23914     11.10662      8.23586         0.000386     -0.000152     -0.002896
     -3.88221      8.63848      3.27293         0.002099      0.002672     -0.001863
     -3.88221      3.70221      3.27293         0.002099     -0.002672     -0.001863
      4.36048      8.63848      3.27293        -0.000536     -0.000159     -0.002782
     -3.88221     13.57476      3.27293        -0.000536      0.000159     -0.002782
     -4.36048      6.17035      6.65294         0.001397      0.000000      0.004529
    -12.60317     11.10662      6.65294         0.000246     -0.000653      0.003613
     -4.36048     16.04290      6.65294        -0.001318     -0.000000      0.008270
     -4.36048     11.10662      6.65294         0.000246      0.000653      0.003613
     -5.31800      6.17035      0.69983         0.028055      0.000000     -0.036754
      2.93747     11.10662      0.68445        -0.010919      0.000333      0.025013
      2.93747      6.17035      0.68445        -0.011206      0.000000      0.025859
     -5.30522     11.10662      0.68445        -0.010919     -0.000333      0.025013
     -2.93747      8.63848      9.24142         0.010764      0.000214     -0.025759
    -11.18016     13.57476      9.24142         0.010764     -0.000214     -0.025759
    -11.18016      8.63848      9.24142         0.004582     -0.007754     -0.022540
     -2.93747     13.57476      9.24142         0.004582      0.007754     -0.022540
     -1.18387      6.17035      4.27849        -0.010401      0.000000     -0.026668
     -9.42656     11.10662      4.27849        -0.010860      0.000099     -0.025159
     -1.18387     16.04290      4.27849        -0.012816     -0.000000     -0.024637
     -1.18387     11.10662      4.27849        -0.010860     -0.000099     -0.025159
     -7.05882      8.63848      5.64738         0.010113      0.001761      0.027079
     -7.05882      3.70221      5.64738         0.010113     -0.001761      0.027079
      1.18387      8.63848      5.64738         0.011178     -0.000263      0.026205
     -7.05882     13.57476      5.64738         0.011178      0.000263      0.026205
     -6.19350      8.63848      8.73729         0.004387     -0.000285     -0.008245
     -6.19350      3.70221      8.73729         0.004387      0.000285     -0.008245
    -14.43619      8.63848      8.73729         0.004012     -0.005623     -0.000769
     -6.19350     13.57476      8.73729         0.004012      0.005623     -0.000769
     -2.04919      6.17035      1.18857        -0.015848      0.000000      0.008857
      6.19350     11.10662      1.18857        -0.003103     -0.001738      0.009003
     -2.04919     16.04290      1.18857        -0.001900      0.000000      0.008068
     -2.04919     11.10662      1.18857        -0.003103      0.001738      0.009003
     -2.07215      8.63848      6.15151         0.002829     -0.000136      0.006848
     -2.07215      3.70221      6.15151         0.002829      0.000136      0.006848
    -10.31484      8.63848      6.15151         0.005586      0.000449      0.005073
     -2.07215     13.57476      6.15151         0.005586     -0.000449      0.005073
     -6.17054      6.17035      3.77436        -0.012354      0.000000      0.024307
      2.07215     11.10662      3.77436        -0.003996      0.001664     -0.007569
     -6.17054     16.04290      3.77436        -0.004014      0.000000     -0.008240
     -6.17054     11.10662      3.77436        -0.003996     -0.001664     -0.007569
 -----------------------------------------------------------------------------------
    total drift:                               -0.000094      0.000000      0.000210
```

## Frequencies at the wave vectors that the supercell holds, in THz

(0.250, 0.500, 0.500): 1.08 1.08 1.27 1.27 1.40 1.40 1.44 1.44 1.92 1.92 2.06 2.06 2.28 2.28 2.41 2.41 2.57 2.57 2.63 2.63 2.81 2.81 2.87 2.87 3.22 3.22 3.46 3.46 3.70 3.70 3.98 3.98 4.10 4.10 4.25 4.25

(0.500, 0.000, 0.000): 1.24 1.24 1.50 1.50 1.59 1.59 1.63 1.63 1.96 1.96 2.02 2.02 2.18 2.18 2.41 2.41 2.47 2.47 2.68 2.68 2.76 2.76 2.98 2.98 3.16 3.16 3.31 3.31 3.85 3.85 3.93 3.93 3.98 3.98 4.05 4.05

Further known sources of error: the mesh of k-points or wave vectors.
